# A search for the full decomposition for F1-1: LiLaYGe3Se9Cl

Its self-consistent runs, the preliminary ones and those for corrections included. Energies and band edges depend on the cutoff and k-points, and different programs and functionals share no zero
| Program | Functional | Cutoff (eV) | Cell | Å³/atom | k-points | Energy (eV) | Pressure (GPa) | Largest force (eV/Å) |
| --- | --- | --- | --- | --- | --- | --- | --- | --- |
| VASP | r2scan+rvv10 (spin) | 500 | La2Cl6 | 26.934 | 9 | −115.72339 |  | 0.0185 |
| VASP | r2scan+rvv10 | 600 | La2Cl6 | 26.326 | 9 | −115.74468 | 0.007 | 0.0037 |
| VASP | r2scan+rvv10 | 600 | La2Cl6 | 26.326 | 16 | −115.74474 | 0.091 | 0.0021 |
| VASP | r2scan+rvv10 (spin) | 500 | Li1Cl1 | 16.998 | 10 | −14.03082 |  | 0.0000 |
| VASP | r2scan+rvv10 | 600 | Li1Cl1 | 16.451 | 10 | −14.03993 | −0.006 | 0.0000 |
| VASP | r2scan+rvv10 | 600 | Li1Cl1 | 16.451 | 35 | −14.04104 | 0.012 | 0.0000 |
| VASP | r2scan+rvv10 (spin) | 500 | Ge2Se4 | 28.101 | 6 | −85.32392 |  | 0.0146 |
| VASP | r2scan+rvv10 | 600 | Ge2Se4 | 28.296 | 5 | −85.18524 | 0.009 | 0.0044 |
| VASP | r2scan+rvv10 | 600 | Ge2Se4 | 28.296 | 18 | −85.31183 | −0.188 | 0.1117 |
| VASP | r2scan+rvv10 (spin) | 500 | La2Y6Se12 | 27.485 | 6 | −393.85164 |  | 0.0725 |
| VASP | r2scan+rvv10 | 600 | La2Y6Se12 | 27.015 | 5 | −393.87517 | −0.002 | 0.0133 |
| VASP | r2scan+rvv10 | 600 | La2Y6Se12 | 27.015 | 18 | −393.91527 | −0.002 | 0.0224 |
| VASP | r2scan+rvv10 (spin) | 500 | La6Li2Ge2Se14 | 25.807 | 4 | −451.52293 |  | 0.0803 |
| VASP | r2scan+rvv10 | 600 | La6Li2Ge2Se14 | 25.298 | 4 | −451.55085 | 0.078 | 0.0029 |
| VASP | r2scan+rvv10 | 600 | La6Li2Ge2Se14 | 25.298 | 9 | −451.56364 | 0.381 | 0.0051 |
| VASP | r2scan+rvv10 (spin) | 500 | La6Ge10 | 24.786 | 6 | −323.90788 |  | 0.2295 |
| VASP | r2scan+rvv10 | 600 | La6Ge10 | 24.783 | 10 | −323.95936 | −0.087 | 0.0113 |
| VASP | r2scan+rvv10 (spin) | 500 | La6Ge10 | 24.783 | 20 | −323.89839 |  | 0.1062 |
| VASP | r2scan+rvv10 | 500 | La6Ge10 | 24.783 | 20 | −323.89833 |  | 0.1036 |
| VASP | r2scan+rvv10 | 600 | La6Ge10 | 24.783 | 37 | −323.91284 | −0.079 | 0.0930 |
| VASP | r2scan+rvv10 (spin) | 500 | Y6Ge8 | 22.217 | 9 | −240.72091 |  | 0.1703 |
| VASP | r2scan+rvv10 | 600 | Y6Ge8 | 21.915 | 11 | −240.69804 | 0.119 | 0.0043 |
| VASP | r2scan+rvv10 (spin) | 500 | Y6Ge8 | 21.915 | 28 | −240.63239 |  | 0.0437 |
| VASP | r2scan+rvv10 | 500 | Y6Ge8 | 21.915 | 28 | −240.63238 |  | 0.0439 |
| VASP | r2scan+rvv10 | 600 | Y6Ge8 | 21.915 | 42 | −240.64974 | 0.269 | 0.0559 |
| VASP | r2scan+rvv10 (spin) | 500 | La8Ge14 | 24.384 | 6 | −440.87136 |  | 0.2341 |
| VASP | r2scan+rvv10 | 600 | La8Ge14 | 24.319 | 8 | −441.00741 | −0.027 | 0.0209 |
| VASP | r2scan+rvv10 (spin) | 500 | La8Ge14 | 24.319 | 15 | −440.83203 |  | 0.0724 |
| VASP | r2scan+rvv10 | 500 | La8Ge14 | 24.319 | 15 | −440.83211 |  | 0.0721 |
| VASP | r2scan+rvv10 | 600 | La8Ge14 | 24.319 | 28 | −440.87908 | −0.378 | 0.0714 |
| VASP | r2scan+rvv10 (spin) | 500 | Y4Ge6 | 22.442 | 11 | −169.57602 |  | 0.1649 |
| VASP | r2scan+rvv10 | 600 | Y4Ge6 | 22.062 | 11 | −169.63994 | 0.004 | 0.0048 |
| VASP | r2scan+rvv10 (spin) | 500 | Y4Ge6 | 22.062 | 31 | −169.56906 |  | 0.0754 |
| VASP | r2scan+rvv10 | 500 | Y4Ge6 | 22.062 | 31 | −169.56906 |  | 0.0758 |
| VASP | r2scan+rvv10 | 600 | Y4Ge6 | 22.062 | 45 | −169.56725 | 0.100 | 0.0963 |
| VASP | r2scan+rvv10 (spin) | 500 | Y2Ge4La1 | 23.142 | 12 | −129.46098 |  | 0.1245 |
| VASP | r2scan+rvv10 | 600 | Y2Ge4La1 | 22.968 | 14 | −129.44953 | 0.036 | 0.0340 |
| VASP | r2scan+rvv10 (spin) | 500 | Y2Ge4La1 | 22.968 | 40 | −129.47710 |  | 0.1277 |
| VASP | r2scan+rvv10 | 500 | Y2Ge4La1 | 22.968 | 40 | −129.47710 |  | 0.1272 |
| VASP | r2scan+rvv10 | 600 | Y2Ge4La1 | 22.968 | 62 | −129.48570 | −0.070 | 0.0849 |
